# The study of a defect for S1: Cs2SrRhCl7

Its self-consistent runs, the preliminary ones and those for corrections included. Energies and band edges depend on the cutoff and k-points, and different programs and functionals share no zero. A gap that is reported also takes in k-points off these meshes
| Program | Functional | Cutoff (eV) | Cell | Å³/atom | k-points | Energy (eV) | Band edges on its mesh (eV) | Pressure (GPa) | Largest force (eV/Å) |
| --- | --- | --- | --- | --- | --- | --- | --- | --- | --- |
| Our DFT code | r2scan+rvv10 | 500 | Cs4Sr2Rh2Cl14 | 29.487 | 9 | −57873.21958 | 3.4886 5.5250 | −0.047 | 0.0153 |
| Our DFT code | r2scan+rvv10 | 500 | Cs4Sr2Rh2Cl14 | 29.376 | 9 | −57873.22114 | 3.5326 5.5557 | −0.000 | 0.0010 |
| Our DFT code | r2scan+rvv10 | 500 | Cs4Sr2Rh2Cl14 | 29.376 | 24 | −57873.22122 | 3.5223 5.5909 | −0.000 | 0.0010 |
| Our DFT code | r2scan (the frozen core as stored) | 500 | Cs4Sr2Rh2Cl14 | 29.376 | 9 | −57897.14868 | 3.5433 5.5830 | 0.771 | 0.0142 |
| Our DFT code | r2scan (the frozen core as stored) | 500 | Cs4Sr2Rh2Cl14 | 29.376 | 24 | −57897.14874 | 3.5332 5.6170 | 0.771 | 0.0142 |
| Our DFT code | r2scan (the frozen core as stored) | 500 | Cs4Sr2Rh2Cl14 | 29.376 | 24 | −57897.14874 | 3.5332 5.6170 |  |  |
| Our DFT code | hse06 (the frozen core as stored) | 500 | Cs4Sr2Rh2Cl14 | 29.376 | 4 | −57767.49923 | 2.6393 6.1880 |  |  |
| Our DFT code | r2scan (the frozen core as stored) | 500 | Cs4Sr2Rh2Cl14 | 29.376 | 16 | −57897.14874 | 3.5433 5.5830 | 0.771 | 0.0142 |
| VASP | r2scan | 330 | Cs4Sr2Rh2Cl14 | 29.376 | 16 | −306.17518 |  | 0.752 | 0.0124 |
| VASP | r2scan+rvv10 | 330 | Cs4Sr2Rh2Cl14 | 29.376 | 16 | −300.84309 |  | 0.029 | 0.0197 |
| Our DFT code | r2scan | 500 | Cs4Sr2Rh2Cl14 | 29.376 | 9 | −57897.16923 | 3.5471 5.5874 | 0.788 | 0.0114 |
| Our DFT code | r2scan | 500 | Cs4Sr2Rh2Cl14 | 29.376 | 24 | −57897.16930 | 3.5370 5.6215 | 0.788 | 0.0114 |
| Our DFT code | r2scan | 500 | Cs4Sr2Rh2Cl14 | 29.376 | 9 | −57897.16923 | 3.5471 5.5874 |  |  |
| Our DFT code | r2scan | 500 | Cs4Sr2Rh2Cl14 | 29.376 | 14 | −57897.16926 | 3.5471 5.5873 |  |  |
| VASP | r2scan+rvv10 | 330 | Cs1 | 123.293 | 29 | −24.55962 |  | −0.113 | 0.0000 |
| VASP | r2scan+rvv10 | 330 | Rh1 | 13.718 | 120 | −23.98862 |  | −1.810 | 0.0000 |
| VASP | r2scan+rvv10 | 330 | Sr1 | 56.701 | 45 | −14.82766 |  | −0.122 | 0.0000 |
| Our DFT code | r2scan+rvv10 (spin) | 500 | Cs6Rh4Cl18 | 29.242 | 8 | −79291.98448 | 3.5822 5.2743 | −0.761 | 0.3878 |
| Our DFT code | r2scan+rvv10 | 500 | Cs6Rh4Cl18 | 28.098 | 6 | −79292.14098 | 3.8934 5.7184 | −0.128 | 0.0199 |
| Our DFT code | r2scan+rvv10 | 500 | Cs6Rh4Cl18 | 28.098 | 12 | −79292.14175 | 3.8968 5.6990 | −0.129 | 0.0199 |
| Our DFT code | r2scan+rvv10 (spin) | 500 | Sr8Cs4Cl20 | 29.747 | 6 | −72909.05123 | 2.6313 8.5803 | −0.737 | 0.0401 |
| Our DFT code | r2scan+rvv10 | 500 | Sr8Cs4Cl20 | 28.985 | 5 | −72909.11743 | 2.8873 8.9080 | −0.030 | 0.0378 |
| Our DFT code | r2scan+rvv10 | 500 | Sr8Cs4Cl20 | 28.985 | 18 | −72909.11785 | 2.8873 8.9080 | −0.030 | 0.0377 |
| Our DFT code | r2scan+rvv10 (spin) | 500 | Cs1Cl1 | 35.569 | 14 | −6771.11617 | 2.4972 8.3485 | −0.809 | 0.0000 |
| Our DFT code | r2scan+rvv10 | 500 | Cs1Cl1 | 34.012 | 10 | −6771.12397 | 2.8890 8.6979 | 0.044 | 0.0000 |
| Our DFT code | r2scan+rvv10 | 500 | Cs1Cl1 | 34.012 | 35 | −6771.12401 | 2.8889 8.6979 | 0.044 | 0.0000 |
| Our DFT code | r2scan+rvv10 (spin) | 500 | Sr1Cl2 | 28.430 | 10 | −5727.96348 | 2.6027 8.4802 | −0.602 | 0.0000 |
| Our DFT code | r2scan+rvv10 | 500 | Sr1Cl2 | 27.972 | 8 | −5727.96596 | 2.8280 8.6962 | 0.022 | 0.0000 |
| Our DFT code | r2scan+rvv10 | 500 | Sr1Cl2 | 27.972 | 22 | −5727.96602 | 2.8280 8.6962 | 0.021 | 0.0000 |
| Our DFT code | r2scan+rvv10 (spin) | 500 | Cs2Rh1Cl6 | 29.344 | 8 | −24291.80784 |  | −0.539 | 0.0062 |
| Our DFT code | r2scan+rvv10 (spin) | 500 | Cs2Rh1Cl6 | 28.697 | 8 | −24291.82159 |  | −0.210 | 0.0014 |
| Our DFT code | r2scan+rvv10 | 420 | Cs2Rh1Cl6 | 28.697 | 8 | −24291.72215 |  | −0.238 | 0.0042 |
| Our DFT code | r2scan+rvv10 (spin) | 420 | Cs2Rh1Cl6 | 28.697 | 8 | −24291.81580 |  | −0.207 | 0.0006 |
| Our DFT code | r2scan+rvv10 (spin) | 420 | Cs4Rh2Cl12 | 28.697 | 10 | −48583.62655 |  | −0.062 | 0.2675 |
| Our DFT code | r2scan+rvv10 (spin) | 420 | Cs2Rh1Cl6 | 28.692 | 13 | −24291.83539 |  | −0.030 | 0.0896 |
| Our DFT code | r2scan+rvv10 (spin) | 420 | Cs2Rh1Cl6 | 28.692 | 13 | −24291.81287 |  | −0.147 | 0.2264 |
| Our DFT code | r2scan+rvv10 (spin) | 420 | Cs2Rh1Cl6 | 28.692 | 13 | −24291.80490 |  | −0.188 | 0.0725 |
| Our DFT code | r2scan+rvv10 (spin) | 420 | Cs2Rh1Cl6 | 28.692 | 13 | −24291.80497 |  | −0.192 | 0.0714 |
| Our DFT code | r2scan+rvv10 (spin) | 500 | Cs4Rh2Cl12 | 28.630 | 9 | −48583.68866 |  | 0.026 | 0.0197 |
| Our DFT code | r2scan+rvv10 (spin) | 500 | Cs4Rh2Cl12 | 28.630 | 30 | −48583.68887 |  | 0.029 | 0.0182 |
| Our DFT code | r2scan+rvv10 (spin) | 420 | Cs4Rh2Cl12 | 28.625 | 12 | −48583.64604 |  | 0.013 | 0.1536 |
| Our DFT code | r2scan+rvv10 (spin) | 420 | Cs4Rh2Cl12 | 28.630 | 9 | −48583.67572 |  | 0.028 | 0.0205 |
| Our DFT code | r2scan+rvv10 (spin) | 420 | Cs4Rh2Cl12 | 28.625 | 12 | −48583.58629 |  | −0.079 | 0.1925 |

Its other runs
| Program | Run | Functional | Cutoff or basis | Atoms | k-mesh | Charge | Energy (eV) | Levels round the gap (eV) |
| --- | --- | --- | --- | --- | --- | --- | --- | --- |
| VASP | supercell | pbesol | 300 eV | 66 | one point |  | −266.68876 | 0.945 0.954 2.823 2.831 |
| VASP | supercell | pbesol | 300 eV | 65 | one point | +1 | −264.75671 | 0.909 0.918 2.776 2.783 |
| VASP | supercell | pbesol | 300 eV | 65 | one point | +1 | −263.98278 | 0.948 0.977 1.477 2.739 |
| VASP | supercell | pbesol | 300 eV | 65 | one point | +1 | −263.96304 | 0.948 0.976 1.454 2.747 |
| VASP | supercell | pbesol | 300 eV | 65 | one point | -1 | −259.12544 | 1.181 2.861 2.876 2.987 |
| VASP | supercell | pbesol | 300 eV | 65 | one point | -1 | −259.12579 | 1.185 2.860 2.876 2.987 |
| VASP | supercell | pbesol | 300 eV | 65 | one point | -1 | −259.12906 | 1.180 2.858 2.873 2.983 |
| VASP | supercell | pbesol | 300 eV | 65 | one point |  | −261.99686 | 1.023 2.755 2.766 2.910; 1.048 1.056 2.877 2.884 |
| VASP | supercell | pbesol | 300 eV | 65 | one point |  | −261.99464 | 1.023 2.753 2.765 2.910; 1.046 1.056 2.875 2.883 |
| VASP | supercell | r2scan+rvv10 | 330 eV | 66 | one point |  | −902.51315 | 0.557 0.559 2.743 2.749 |
| VASP | supercell | r2scan+rvv10 | 330 eV | 65 | one point | +1 | −896.14708 | 0.531 0.547 2.696 2.703 |
| VASP | supercell distorted for a carrier | pbesol | 300 eV | 65 | one point | +1 | −263.93301 | 0.993 1.000 1.368 2.386 |
| VASP | supercell distorted for a carrier | pbesol | 300 eV | 65 | one point | +1 | −263.99221 | 0.992 0.998 1.485 2.450 |
| VASP | supercell distorted for a carrier | r2scan+rvv10 | 330 eV | 65 | one point | +1 | −895.25201 | 0.607 0.623 1.203 2.234 |
| VASP | supercell distorted for a carrier | r2scan+rvv10 | 330 eV | 65 | one point | +1 | −895.34937 | 0.599 0.616 1.355 2.296 |
| VASP | supercell | pbesol | 300 eV | 65 | one point | +1 | −264.75992 | 0.922 0.923 2.774 2.785 |
| VASP | supercell | pbesol | 300 eV | 65 | one point | +1 | −264.75632 | 0.921 0.925 2.763 2.789 |
| VASP | supercell | pbesol | 300 eV | 66 | one point |  | −266.68130 | 0.941 0.948 2.819 2.825 |
